# Phonons of PdCl3 in DFT: Pd2SCl6

Calculated with VASP (r²SCAN+rVV10) and phonopy.

## The displacements

| Run | Atom | Displacement (Å) | Energy above the undisplaced cell (meV) | Restoring force over displacement (eV/Å²) | Electronic steps |
| --- | --- | --- | --- | --- | --- |
| 1 | Pd 1 | −0.0173 0.0100 −0.0000 | 3.58 | 17.661 | 12 |
| 2 | Pd 1 | 0.0037 0.0000 −0.0197 | 3.66 | 18.258 | 12 |
| 3 | Pd 7 | −0.0173 0.0100 −0.0000 | 2.60 | 12.954 | 12 |
| 4 | Pd 7 | 0.0173 0.0100 0.0000 | 3.57 | 17.828 | 12 |
| 5 | Pd 7 | 0.0037 0.0000 −0.0197 | 2.79 | 13.938 | 12 |
| 6 | Cl 13 | −0.0173 0.0100 −0.0000 | 1.21 | 6.357 | 12 |
| 7 | Cl 13 | 0.0173 0.0100 0.0000 | 0.33 | 1.852 | 12 |
| 8 | Cl 13 | 0.0037 0.0000 −0.0197 | 1.13 | 5.195 | 12 |
| 9 | Cl 25 | −0.0173 0.0100 −0.0000 | 1.18 | 5.858 | 12 |
| 10 | Cl 25 | 0.0173 0.0100 0.0000 | 1.75 | 9.090 | 12 |
| 11 | Cl 25 | 0.0037 0.0000 −0.0197 | 1.02 | 5.175 | 12 |
| 12 | Cl 37 | −0.0173 0.0100 −0.0000 | 2.02 | 9.232 | 12 |
| 13 | Cl 37 | 0.0173 0.0100 0.0000 | 1.08 | 5.801 | 12 |
| 14 | Cl 37 | 0.0037 0.0000 −0.0197 | 1.34 | 6.167 | 12 |
| 15 | Pd 1 | 0.0173 −0.0100 0.0000 | 3.52 | 17.737 | 12 |
| 16 | Cl 13 | 0.0173 −0.0100 0.0000 | 1.31 | 6.086 | 12 |
| 17 | Cl 13 | −0.0173 −0.0100 −0.0000 | 0.44 | 1.867 | 12 |
| 18 | Cl 13 | −0.0037 0.0000 0.0197 | 1.00 | 5.338 | 12 |
| 19 | Cl 25 | 0.0173 −0.0100 0.0000 | 1.22 | 6.077 | 12 |
| 20 | Cl 25 | −0.0173 −0.0100 −0.0000 | 1.82 | 8.710 | 12 |
| 21 | Cl 25 | −0.0037 0.0000 0.0197 | 1.06 | 5.154 | 12 |
| 22 | Cl 37 | 0.0173 −0.0100 0.0000 | 1.78 | 9.625 | 12 |
| 23 | Cl 37 | −0.0173 −0.0100 −0.0000 | 1.22 | 5.573 | 12 |
| 24 | Cl 37 | −0.0037 0.0000 0.0197 | 1.13 | 6.118 | 12 |
| 25 | Pd 1 | −0.0037 0.0000 0.0197 | 3.66 | 18.259 | 12 |
| 26 | Pd 7 | 0.0173 −0.0100 0.0000 | 2.60 | 12.952 | 12 |
| 27 | Pd 7 | −0.0173 −0.0100 −0.0000 | 3.57 | 17.828 | 12 |
| 28 | Pd 7 | −0.0037 0.0000 0.0197 | 2.79 | 13.937 | 12 |

## The run that the report quotes

```
DAV:   6    -0.490494047206E+03    0.22275E-03   -0.65121E-03  6840   0.273E-01    0.174E-01
DAV:   7    -0.490494025292E+03    0.21913E-04   -0.10109E-03  6664   0.187E-01    0.100E-01
DAV:   8    -0.490494043748E+03   -0.18456E-04   -0.18388E-04  7024   0.126E-01    0.616E-02
DAV:   9    -0.490494029764E+03    0.13984E-04   -0.74257E-05  6776   0.876E-02    0.325E-02
DAV:  10    -0.490494026197E+03    0.35668E-05   -0.31235E-05  6512   0.401E-02    0.114E-02
DAV:  11    -0.490494023606E+03    0.25916E-05   -0.26492E-06  3096   0.173E-02    0.650E-03
DAV:  12    -0.490494022973E+03    0.63310E-06   -0.16637E-06  2896   0.120E-02
   1 F= -.49049402E+03 E0= -.49049402E+03  d E =-.452506E-58
```

```
  FREE ENERGIE OF THE ION-ELECTRON SYSTEM (eV)
  ---------------------------------------------------
  free  energy   TOTEN  =      -490.49402297 eV

  energy  without entropy=     -490.49402297  energy(sigma->0) =     -490.49402297
 POSITION                                       TOTAL-FORCE (eV/Angst)
 -----------------------------------------------------------------------------------
      1.54200      9.64471     -4.12853         0.000728      0.004427      0.002778
      4.53015      4.44527     -4.12249        -0.036212      0.064103      0.075992
     -1.44615      4.44527     -4.13456        -0.000427      0.005584      0.003801
     -3.45503      4.44527     -1.54989         0.001325      0.007423     -0.004317
     -0.46688      9.64471     -1.54385         0.000197      0.006276     -0.003324
      2.52127      4.44527     -1.53782        -0.038724     -0.057602      0.072091
     -2.37991      5.95363     -7.22227        -0.001772     -0.002330     -0.001934
      0.60824      0.75418     -7.21624         0.000179     -0.005534     -0.003503
      3.59639      5.95363     -7.21020        -0.000608     -0.004330     -0.003066
      2.61712      0.75418     -9.80091        -0.002370     -0.009503      0.005180
      5.60527      5.95363     -9.79488        -0.001217     -0.007457      0.004035
     -0.37103      5.95363     -9.80694        -0.000513     -0.006430      0.003765
      3.67852      2.59941     -7.02610         0.001324      0.004503     -0.002007
     -2.29778      2.59941     -7.03817         0.000793      0.003397     -0.000751
      0.69037      7.79886     -7.03213        -0.001153      0.006246     -0.005862
      5.52314      2.59941     -9.97898        -0.000097      0.001058     -0.000748
     -0.45316      2.59941     -9.99104        -0.002655     -0.000372     -0.004338
      2.53499      7.79886     -9.98501        -0.000720      0.002483      0.000749
      4.44802      7.79948     -4.30659        -0.027537     -0.028863      0.036669
     -1.52828      7.79948     -4.31866        -0.000865     -0.005451      0.001118
      1.45987      2.60003     -4.31263        -0.000480     -0.003450      0.001203
      2.60340      7.79948     -1.35372        -0.027834      0.026759      0.038412
     -3.37290      7.79948     -1.36579         0.000950     -0.002233     -0.000155
     -0.38475      2.60003     -1.35975         0.000585     -0.000222     -0.000175
     -3.22028      4.24419     -9.95994         0.004400     -0.003847      0.003688
      8.73231      4.24419     -9.93580         0.005661     -0.002988      0.006404
      2.75601      4.24419     -9.94787         0.005111     -0.002633      0.006088
     -5.50695      4.24419     -7.08134        -0.007038     -0.001268     -0.009171
      6.44564      4.24419     -7.05720        -0.005921     -0.002532     -0.006449
      0.46935      4.24419     -7.06927        -0.005737     -0.002094     -0.006401
     -6.58207      6.15470     -1.40896        -0.003989      0.003973     -0.006048
      5.37052      6.15470     -1.38482         0.028011     -0.004270      0.041835
     -0.60577      6.15470     -1.39689        -0.005510      0.002540     -0.005878
     -4.29540      6.15470     -4.28756         0.007230      0.001172      0.006540
      7.65719      6.15470     -4.26342         0.005711      0.002567      0.006753
      1.68089      6.15470     -4.27549         0.036229      0.009605      0.052513
      3.52198      6.09055     -2.81051         0.051061     -0.002370     -0.361996
     -2.45059      6.09055     -2.84222        -0.000860     -0.002999     -0.004655
      0.53756      0.89110     -2.83619        -0.000876     -0.003865     -0.004559
      4.60083      4.30834     -8.50254        -0.000799      0.003355      0.002792
     -1.37547      4.30834     -8.51461         0.001401      0.004844      0.004857
      1.61268      9.50779     -8.50857         0.001384      0.001767      0.005016
      2.56919      7.79917     -5.66936         0.012331     -0.012629      0.023438
      5.55734      2.59972     -5.66333        -0.001047      0.001764      0.002416
     -0.41895      2.59972     -5.67540        -0.000588      0.000213      0.000719
     -4.48222      2.59972     -0.00905         0.012555      0.013004      0.023713
     -1.49407      7.79917     -0.00302        -0.000558     -0.000175      0.000731
      1.49407      2.59972      0.00302        -0.001058     -0.001618      0.002040
 -----------------------------------------------------------------------------------
    total drift:                                0.000102     -0.000539      0.000611
```

## Frequencies at the wave vectors that the supercell holds, in THz

(0.333, 0.333, 0.000): 1.62 1.74 1.88 1.88 2.22 2.23 2.53 2.63 2.79 2.87 3.04 3.17 3.51 3.57 3.74 3.78 3.99 4.08 4.32 4.34 4.51 4.59 4.83 4.85 5.09 5.18 5.31 5.46 6.33 6.56 7.00 7.05 7.89 7.90 8.35 8.49 8.81 8.83 9.09 9.22 9.47 9.48 9.58 9.66 9.66 9.70 10.10 10.10
